# Carrier masses: Sr2HSN, polymorph S2

The nominal charges in Sr2HSN are Sr +2, H +1, S -2 and N -3.

Band edges (VASP, r²SCAN without spin–orbit coupling; interpolated by BoltzTraP2)
| State | Share that it stands for at 300 K | k-points | Valence top (eV) | Conduction bottom (eV) | Gap (eV) | Fit's miss at held-out points (meV) |
| --- | --- | --- | --- | --- | --- | --- |
| S2 | 1.00 | 209 | 3.183 | 6.112 | 2.929 | 4.7 |

Effective masses at 300 K and a net doping of 10¹⁷ per cm³, in mₑ (BoltzTraP2; the conductivity mass is the harmonic mean of three perpendicular axes; k and [u v w], a lattice direction within 8°, refer to the cell that was run, which may be oblique and unlike the conventional one, and directions in round brackets are Cartesian in its frame; ± is the largest change with a tenth of the k-points left out)
| State | Carriers | Edge's character in the run that relaxed the cell | Edge at k | Valleys there, with spin | Band's width (eV) | Conductivity mass | Lightest | Heaviest | Density-of-states mass |
| --- | --- | --- | --- | --- | --- | --- | --- | --- | --- |
| S2 | holes | N p 63%, S p 24% | (0, 0, 0) | 4 | 0.36 | 1.84 ± 0.03 | 1.3 along [−1 0 0] | 5.9 along [0 −1 0] | 2.7 |
| S2 | electrons | Sr d 97% | (0, 0, 0) | 2 | 1.89 | 0.468 ± 0.010 | 0.35 along [−1 0 0] | 1.2 along [0 −1 0] | 0.53 |

The undoped crystal, with the gap for atoms at rest widened by 1.52 eV, as the dielectric-dependent hybrid of r²SCAN widens it
| State | T (K) | Gap (eV) | N_c (per cm³) | N_v (per cm³) | Carriers of each kind (per cm³) |
| --- | --- | --- | --- | --- | --- |
| S2 | 300 | 4.45 | 9.6×10¹⁸ | 1.1×10²⁰ | 1.5×10⁻¹⁸ |
| S2 | 600 | 4.45 | 4.3×10¹⁹ | 4.9×10²⁰ | 31 |
| S2 | 900 | 4.45 | 1.1×10²⁰ | 1.2×10²¹ | 1.3×10⁸ |

The doped crystal at 300 K with one time between collisions (none for a conductivity mass over 3, and no Hall factor across an axis with such a mass)
| State | Carriers | Hall factor at 10¹⁷, for a field along the lightest, middle and heaviest axes |
| --- | --- | --- |
| S2 | holes | none, none, 1.16 |
| S2 | electrons | 0.91, 0.94, 1.04 |

No mobility from the Boltzmann equation
For holes and electrons: It would need the static permittivity and the elastic constants of this cell from DFT.

Wall time and hardware
VASP, r²SCAN, the density and the bands at 209 k-points, with their fit; 30 atoms; 981 s on 60 CPUs (Intel Xeon)
BoltzTraP2, four fits of the bands with their transport sums; 30 atoms; 17 s on 4 CPUs (AMD EPYC)
BoltzTraP2, one fit with the sums for the Hall factor; 30 atoms; 9 s on 16 CPUs (AMD EPYC)
